# A search for the easiest sulfiding for F1-1: K3RbV8Ag3AuO24

Its self-consistent runs, the preliminary ones and those for corrections included. Energies and band edges depend on the cutoff and k-points, and different programs and functionals share no zero
| Program | Functional | Cutoff (eV) | Cell | Å³/atom | k-points | Energy (eV) | Pressure (GPa) | Largest force (eV/Å) |
| --- | --- | --- | --- | --- | --- | --- | --- | --- |
| VASP | r2scan+rvv10 (spin) | 500 | Ag2Au2O4 | 14.526 | 18 | −161.27386 |  | 0.0657 |
| VASP | r2scan+rvv10 | 600 | Ag2Au2O4 | 14.085 | 11 | −161.33300 | 0.041 | 0.0013 |
| VASP | r2scan+rvv10 | 600 | Ag2Au2O4 | 14.103 | 18 | −161.32887 | −0.028 | 0.0041 |
| VASP | r2scan+rvv10 | 600 | Ag2Au2O4 | 14.103 | 66 | −161.33318 | −0.001 | 0.0076 |
| VASP | r2scan+rvv10 | 600 | Ag2Au2O4 | 14.103 | 63 | −161.33326 | 0.000 | 0.0076 |
| VASP | r2scan+rvv10 (spin) | 500 | V4Ag4O12 | 12.446 | 9 | −245.12020 |  | 0.6026 |
| VASP | r2scan+rvv10 | 600 | V4Ag4O12 | 12.219 | 6 | −245.32517 | 0.113 | 0.0367 |
| VASP | r2scan+rvv10 | 600 | V4Ag4O12 | 12.219 | 33 | −245.32149 | 0.077 | 0.0368 |
| VASP | r2scan+rvv10 (spin) | 500 | K3V5O14 | 14.844 | 8 | −240.78614 |  | 0.8259 |
| VASP | r2scan+rvv10 | 600 | K3V5O14 | 14.301 | 6 | −240.95703 | −0.049 | 0.0113 |
| VASP | r2scan+rvv10 | 600 | K3V5O14 | 14.301 | 16 | −240.95821 | −0.031 | 0.0108 |
| VASP | r2scan+rvv10 (spin) | 500 | Rb3V5O14 | 15.825 | 8 | −264.05617 |  | 0.8256 |
| VASP | r2scan+rvv10 | 600 | Rb3V5O14 | 15.197 | 4 | −264.22928 | −0.039 | 0.0121 |
| VASP | r2scan+rvv10 | 600 | Rb3V5O14 | 15.197 | 16 | −264.22992 | −0.022 | 0.0150 |
| VASP | r2scan+rvv10 (spin) | 500 | K2V4Ag2O12 | 14.978 | 9 | −230.82541 |  | 0.5383 |
| VASP | r2scan+rvv10 | 600 | K2V4Ag2O12 | 14.632 | 6 | −231.00874 | −0.023 | 0.0304 |
| VASP | r2scan+rvv10 | 600 | K2V4Ag2O12 | 14.632 | 24 | −231.00837 | −0.032 | 0.0303 |
| VASP | r2scan+rvv10 | 600 | S1H2 | 650.000 | 1 | −14.82476 | −0.001 | 0.0001 |
| VASP | r2scan+rvv10 | 600 | S1H2 | 650.000 | 1 | −14.82476 | −0.001 | 0.0002 |
| VASP | r2scan+rvv10 | 600 | O1H2 | 650.000 | 1 | −15.06425 | −0.002 | 0.0013 |
| VASP | r2scan+rvv10 | 600 | O1H2 | 650.000 | 1 | −15.06427 | −0.002 | 0.0012 |
| VASP | r2scan+rvv10 (spin) | 500 | Ag1Au1 | 17.604 | 24 | −68.32530 |  | 0.0000 |
| VASP | r2scan+rvv10 | 600 | Ag1Au1 | 17.096 | 60 | −68.33997 | −0.061 | 0.0000 |
| VASP | r2scan+rvv10 (spin) | 500 | Ag1Au1 | 17.096 | 120 | −68.32110 |  | 0.0000 |
| VASP | r2scan+rvv10 | 500 | Ag1Au1 | 17.096 | 120 | −68.32110 |  | 0.0000 |
| VASP | r2scan+rvv10 | 600 | Ag1Au1 | 17.096 | 275 | −68.34628 | −0.111 | 0.0000 |
| VASP | r2scan+rvv10 (spin) | 500 | Ag8S4 | 19.886 | 11 | −182.54412 |  | 0.0536 |
| VASP | r2scan+rvv10 | 600 | Ag8S4 | 19.339 | 8 | −182.74439 | 0.036 | 0.0121 |
| VASP | r2scan+rvv10 | 600 | Ag8S4 | 19.339 | 32 | −182.75164 | 0.096 | 0.0290 |
| VASP | r2scan+rvv10 (spin) | 500 | V2O4 | 9.779 | 15 | −70.80992 |  | 0.0001 |
| VASP | r2scan+rvv10 (spin) | 600 | V2O4 | 9.656 | 24 | −70.82915 | 0.282 | 0.0129 |
| VASP | r2scan+rvv10 | 500 | V2O4 | 9.656 | 36 | −70.33132 |  | 0.1466 |
| VASP | r2scan+rvv10 (spin) | 500 | V2O4 | 9.656 | 36 | −70.79242 |  | 0.0370 |
| VASP | r2scan+rvv10 (spin) | 500 | V2O4 | 9.656 | 36 | −70.51815 |  | 0.0458 |
| VASP | r2scan+rvv10 (spin) | 500 | V4O8 | 9.656 | 20 | −141.09201 |  | 0.5440 |
| VASP | r2scan+rvv10 (spin) | 500 | V4O8 | 9.656 | 28 | −141.24445 |  | 0.0780 |
| VASP | r2scan+rvv10 (spin) | 500 | V4O8 | 9.656 | 18 | −141.09712 |  | 0.4985 |
| VASP | r2scan+rvv10 (spin) | 500 | V2O4 | 9.656 | 36 | −70.79461 |  | 0.0437 |
| VASP | r2scan+rvv10 (spin) | 600 | V4O8 | 9.644 | 15 | −141.08276 | 0.135 | 0.0162 |
| VASP | r2scan+rvv10 (spin) | 600 | V2O4 | 9.656 | 90 | −70.82967 | 0.245 | 0.0396 |
| VASP | r2scan+rvv10 (spin) | 600 | V4O8 | 9.644 | 50 | −141.08181 | 0.169 | 0.0176 |
| VASP | r2scan+rvv10 (spin) | 600 | V4O8 | 9.704 | 15 | −141.38358 | 0.290 | 0.0305 |
| VASP | r2scan+rvv10 (spin) | 600 | V4O8 | 9.704 | 30 | −141.38595 | 0.299 | 0.0263 |
| VASP | r2scan+rvv10 (spin) | 500 | K8S4O16 | 15.361 | 6 | −247.31934 |  | 0.0981 |
| VASP | r2scan+rvv10 | 600 | K8S4O16 | 14.863 | 5 | −247.46125 | 0.054 | 0.0053 |
| VASP | r2scan+rvv10 | 600 | K8S4O16 | 14.863 | 16 | −247.46129 | 0.029 | 0.0068 |
| VASP | r2scan+rvv10 (spin) | 500 | O10K2V4 | 14.502 | 10 | −179.10755 |  | 0.7297 |
| VASP | r2scan+rvv10 (spin) | 600 | O10K2V4 | 13.547 | 10 | −179.28473 | −0.058 | 0.0193 |
| VASP | r2scan+rvv10 (spin) | 600 | O10K2V4 | 13.469 | 10 | −179.28486 | 0.016 | 0.0144 |
| VASP | r2scan+rvv10 (spin) | 600 | O10K2V4 | 13.469 | 30 | −179.28517 | 0.019 | 0.0148 |
| VASP | r2scan+rvv10 | 500 | O10K2V4 | 13.469 | 16 | −178.77303 |  | 0.4568 |
| VASP | r2scan+rvv10 (spin) | 500 | O10K2V4 | 13.469 | 16 | −179.21528 |  | 0.0224 |
| VASP | r2scan+rvv10 (spin) | 500 | O10K2V4 | 13.469 | 16 | −179.19094 |  | 0.0235 |
| VASP | r2scan+rvv10 (spin) | 500 | O10K2V4 | 13.469 | 16 | −178.82824 |  | 0.4678 |
| VASP | r2scan+rvv10 (spin) | 500 | O10K2V4 | 13.469 | 16 | −178.82252 |  | 0.4732 |
| VASP | r2scan+rvv10 (spin) | 500 | O20K4V8 | 13.469 | 10 | −357.64185 |  | 0.4730 |
| VASP | r2scan+rvv10 (spin) | 500 | O10K2V4 | 13.469 | 16 | −179.21351 |  | 0.0244 |
| VASP | r2scan+rvv10 (spin) | 500 | O20K4V8 | 13.469 | 10 | −358.42708 |  | 0.0217 |
| VASP | r2scan+rvv10 (spin) | 600 | O10K2V4 | 13.469 | 27 | −179.28515 | 0.007 | 0.0153 |
| VASP | r2scan+rvv10 (spin) | 500 | O10K2V4 | 14.502 | 22 | −179.10735 |  | 0.7319 |
| VASP | r2scan+rvv10 (spin) | 500 | O10K2V4 | 14.502 | 22 | −179.08171 |  | 0.7381 |
| VASP | r2scan+rvv10 (spin) | 500 | O10K2V4 | 14.502 | 22 | −179.08172 |  | 0.7399 |
| VASP | r2scan+rvv10 (spin) | 500 | O20K4V8 | 14.502 | 16 | −358.27368 |  | 0.7446 |
| VASP | r2scan+rvv10 (spin) | 600 | O20K4V8 | 13.492 | 7 | −358.64392 | 0.043 | 0.0289 |
| VASP | r2scan+rvv10 (spin) | 600 | O20K4V8 | 13.436 | 7 | −358.64496 | 0.007 | 0.0117 |
| VASP | r2scan+rvv10 (spin) | 500 | O10Rb2V4 | 14.956 | 10 | −194.38654 |  | 0.8063 |
| VASP | r2scan+rvv10 (spin) | 600 | O10Rb2V4 | 14.983 | 10 | −194.49241 | −0.002 | 0.0113 |
| VASP | r2scan+rvv10 (spin) | 600 | O10Rb2V4 | 14.983 | 30 | −194.49348 | −0.065 | 0.0118 |
| VASP | r2scan+rvv10 | 500 | O10Rb2V4 | 14.983 | 15 | −193.92904 |  | 0.4233 |
| VASP | r2scan+rvv10 (spin) | 500 | O10Rb2V4 | 14.983 | 15 | −194.43012 |  | 0.0413 |
| VASP | r2scan+rvv10 (spin) | 500 | O10Rb2V4 | 14.983 | 15 | −194.40467 |  | 0.0507 |
| VASP | r2scan+rvv10 (spin) | 500 | O10Rb2V4 | 14.983 | 15 | −193.99317 |  | 0.4307 |
| VASP | r2scan+rvv10 (spin) | 500 | O10Rb2V4 | 14.983 | 15 | −193.98177 |  | 0.4530 |
| VASP | r2scan+rvv10 (spin) | 500 | O20Rb4V8 | 14.983 | 10 | −387.96605 |  | 0.4465 |
| VASP | r2scan+rvv10 (spin) | 500 | O20Rb4V8 | 14.983 | 10 | −388.86273 |  | 0.0240 |
| VASP | r2scan+rvv10 (spin) | 600 | O10Rb2V4 | 14.983 | 30 | −194.49323 | −0.077 | 0.0118 |
| VASP | r2scan+rvv10 (spin) | 500 | Ag3Au1 | 17.578 | 10 | −105.77541 |  | 0.0000 |
| VASP | r2scan+rvv10 | 600 | Ag3Au1 | 17.042 | 10 | −105.95001 | −0.033 | 0.0000 |
| VASP | r2scan+rvv10 (spin) | 500 | Ag3Au1 | 17.042 | 28 | −105.88994 |  | 0.0000 |
| VASP | r2scan+rvv10 | 500 | Ag3Au1 | 17.042 | 28 | −105.88994 |  | 0.0000 |
| VASP | r2scan+rvv10 | 600 | Ag3Au1 | 17.042 | 70 | −105.95685 | −0.148 | 0.0000 |
| VASP | r2scan+rvv10 (spin) | 500 | V2O4 | 9.792 | 20 | −70.80802 |  | 0.0071 |
| VASP | r2scan+rvv10 (spin) | 600 | V2O4 | 9.671 | 35 | −70.82908 | −0.099 | 0.0090 |
| VASP | r2scan+rvv10 | 500 | V2O4 | 9.671 | 52 | −70.32612 |  | 0.0053 |
| VASP | r2scan+rvv10 (spin) | 500 | V2O4 | 9.671 | 52 | −70.78714 |  | 0.0175 |
| VASP | r2scan+rvv10 (spin) | 500 | V2O4 | 9.671 | 52 | −70.46719 |  | 0.0710 |
| VASP | r2scan+rvv10 (spin) | 500 | V4O8 | 9.671 | 30 | −141.09728 |  | 0.4043 |
| VASP | r2scan+rvv10 (spin) | 500 | V2O4 | 9.671 | 54 | −70.79001 |  | 0.0583 |
| VASP | r2scan+rvv10 (spin) | 500 | V4O8 | 9.671 | 40 | −141.23201 |  | 0.0450 |
| VASP | r2scan+rvv10 (spin) | 500 | V4O8 | 9.671 | 27 | −141.10812 |  | 0.3626 |
| VASP | r2scan+rvv10 (spin) | 500 | V2O4 | 9.671 | 54 | −70.79463 |  | 0.0489 |
| VASP | r2scan+rvv10 (spin) | 600 | V2O4 | 9.671 | 141 | −70.83120 | −0.156 | 0.0786 |
| VASP | r2scan+rvv10 (spin) | 500 | Ag24S16Au8 | 19.594 | 4 | −976.12256 |  | 0.0351 |
| VASP | r2scan+rvv10 | 600 | Ag24S16Au8 | 19.024 | 4 | −976.76951 | 0.093 | 0.0128 |
| VASP | r2scan+rvv10 | 600 | Ag24S16Au8 | 19.024 | 6 | −976.83373 | 0.036 | 0.0219 |
| VASP | r2scan+rvv10 | 600 | Ag24S16Au8 | 19.024 | 4 | −976.83538 | 0.033 | 0.0199 |
| VASP | r2scan+rvv10 (spin) | 500 | O10K2V4 | 14.337 | 10 | −179.12313 |  | 0.7482 |
| VASP | r2scan+rvv10 (spin) | 600 | O10K2V4 | 13.490 | 10 | −179.28467 | −0.013 | 0.0142 |
| VASP | r2scan+rvv10 (spin) | 600 | O10K2V4 | 13.467 | 10 | −179.28525 | −0.105 | 0.0101 |
| VASP | r2scan+rvv10 (spin) | 600 | O10K2V4 | 13.467 | 30 | −179.28541 | −0.073 | 0.0106 |
| VASP | r2scan+rvv10 | 500 | O10K2V4 | 13.467 | 16 | −178.77213 |  | 0.4663 |
| VASP | r2scan+rvv10 (spin) | 500 | O10K2V4 | 13.467 | 16 | −179.21568 |  | 0.0205 |
| VASP | r2scan+rvv10 (spin) | 500 | O10K2V4 | 13.467 | 16 | −179.19134 |  | 0.0312 |
| VASP | r2scan+rvv10 (spin) | 500 | O10K2V4 | 13.467 | 16 | −178.82734 |  | 0.4787 |
| VASP | r2scan+rvv10 (spin) | 500 | O10K2V4 | 13.467 | 16 | −178.82163 |  | 0.4819 |
| VASP | r2scan+rvv10 (spin) | 500 | O20K4V8 | 13.467 | 10 | −357.63981 |  | 0.4827 |
| VASP | r2scan+rvv10 (spin) | 500 | O10K2V4 | 13.467 | 16 | −179.21376 |  | 0.0188 |
| VASP | r2scan+rvv10 (spin) | 500 | O20K4V8 | 13.467 | 10 | −358.42758 |  | 0.0248 |
| VASP | r2scan+rvv10 (spin) | 600 | O10K2V4 | 13.467 | 27 | −179.28545 | −0.074 | 0.0106 |
| VASP | r2scan+rvv10 (spin) | 500 | Ag8Au3 | 17.557 | 12 | −298.73790 |  | 0.0885 |
| VASP | r2scan+rvv10 | 600 | Ag8Au3 | 17.052 | 18 | −299.10943 | 0.096 | 0.0056 |
| VASP | r2scan+rvv10 (spin) | 500 | Ag8Au3 | 17.052 | 41 | −298.92277 |  | 0.0459 |
| VASP | r2scan+rvv10 | 500 | Ag8Au3 | 17.052 | 41 | −298.92277 |  | 0.0444 |
| VASP | r2scan+rvv10 | 600 | Ag8Au3 | 17.052 | 82 | −299.03766 | 0.017 | 0.0492 |
| VASP | r2scan+rvv10 (spin) | 500 | Ag8S4 | 20.278 | 11 | −182.53411 |  | 0.0579 |
| VASP | r2scan+rvv10 | 600 | Ag8S4 | 19.370 | 8 | −182.74491 | 0.027 | 0.0098 |
| VASP | r2scan+rvv10 | 600 | Ag8S4 | 19.370 | 32 | −182.75186 | 0.052 | 0.0277 |
| VASP | r2scan+rvv10 (spin) | 500 | V2O4 | 9.738 | 25 | −70.80844 |  | 0.0448 |
| VASP | r2scan+rvv10 (spin) | 600 | V2O4 | 9.656 | 46 | −70.82906 | 0.246 | 0.0178 |
| VASP | r2scan+rvv10 | 500 | V2O4 | 9.656 | 70 | −70.33097 |  | 0.1453 |
| VASP | r2scan+rvv10 (spin) | 500 | V2O4 | 9.656 | 70 | −70.79241 |  | 0.0379 |
| VASP | r2scan+rvv10 (spin) | 500 | V2O4 | 9.656 | 70 | −70.51815 |  | 0.0502 |
| VASP | r2scan+rvv10 (spin) | 500 | V4O8 | 9.656 | 40 | −141.09313 |  | 0.5510 |
| VASP | r2scan+rvv10 (spin) | 500 | V4O8 | 9.656 | 35 | −141.24400 |  | 0.0788 |
| VASP | r2scan+rvv10 (spin) | 500 | V4O8 | 9.656 | 35 | −141.07035 |  | 0.3686 |
| VASP | r2scan+rvv10 (spin) | 600 | V4O8 | 9.715 | 26 | −141.38622 | 0.009 | 0.0141 |
| VASP | r2scan+rvv10 (spin) | 600 | V2O4 | 9.656 | 216 | −70.83082 | 0.202 | 0.0511 |
| VASP | r2scan+rvv10 (spin) | 600 | V4O8 | 9.715 | 65 | −141.38587 | −0.006 | 0.0143 |
| VASP | r2scan+rvv10 (spin) | 500 | V6O10 | 10.182 | 12 | −196.06986 |  | 0.2201 |
| VASP | r2scan+rvv10 (spin) | 600 | V6O10 | 10.033 | 21 | −196.24395 | 0.040 | 0.0093 |
| VASP | r2scan+rvv10 | 500 | V6O10 | 10.033 | 31 | −192.45358 |  | 0.8292 |
| VASP | r2scan+rvv10 (spin) | 500 | V6O10 | 10.033 | 31 | −196.14936 |  | 0.0191 |
| VASP | r2scan+rvv10 (spin) | 500 | V6O10 | 10.033 | 31 | −195.53276 |  | 0.4533 |
| VASP | r2scan+rvv10 (spin) | 500 | V6O10 | 10.033 | 31 | −195.33161 |  | 0.2617 |
| VASP | r2scan+rvv10 (spin) | 500 | V6O10 | 10.033 | 31 | −195.69933 |  | 0.7823 |
| VASP | r2scan+rvv10 (spin) | 500 | V12O20 | 10.033 | 31 | −391.61139 |  | 0.6944 |
| VASP | r2scan+rvv10 (spin) | 500 | V6O10 | 10.033 | 39 | −196.15120 |  | 0.0217 |
| VASP | r2scan+rvv10 (spin) | 500 | V12O20 | 10.033 | 18 | −391.33542 |  | 0.1553 |
| VASP | r2scan+rvv10 (spin) | 600 | V12O20 | 10.060 | 10 | −392.02478 | −0.021 | 0.0287 |
| VASP | r2scan+rvv10 (spin) | 600 | V12O20 | 10.060 | 82 | −392.02478 | 0.012 | 0.0295 |
| VASP | r2scan+rvv10 (spin) | 600 | V6O10 | 10.033 | 93 | −196.24256 | 0.086 | 0.0224 |
| VASP | r2scan+rvv10 (spin) | 500 | Rb4V4O12 | 17.173 | 8 | −247.30360 |  | 0.6226 |
| VASP | r2scan+rvv10 | 600 | Rb4V4O12 | 16.699 | 5 | −247.43774 | −0.052 | 0.0131 |
| VASP | r2scan+rvv10 | 600 | Rb4V4O12 | 16.699 | 22 | −247.43783 | −0.060 | 0.0137 |
